# Phonons of F2-1 in DFT: Na15TaVSbO15

Calculated with VASP (r²SCAN+rVV10) and phonopy.

## The displacements

| Run | Atom | Displacement (Å) | Energy above the undisplaced cell (meV) | Restoring force over displacement (eV/Å²) | Electronic steps |
| --- | --- | --- | --- | --- | --- |
| 1 | O 1 | 0.0060 −0.0084 −0.0171 | 3.17 | 16.011 | 15 |
| 2 | O 1 | 0.0064 −0.0189 0.0000 | 1.55 | 7.497 | 11 |
| 3 | O 1 | −0.0200 −0.0000 0.0000 | 1.12 | 5.464 | 15 |
| 4 | O 3 | 0.0060 −0.0084 −0.0171 | 1.70 | 7.519 | 15 |
| 5 | O 3 | 0.0064 −0.0189 0.0000 | 2.41 | 12.926 | 15 |
| 6 | O 3 | −0.0200 −0.0000 0.0000 | 0.84 | 6.293 | 16 |
| 7 | O 5 | 0.0060 −0.0084 −0.0171 | 4.06 | 19.929 | 15 |
| 8 | O 5 | 0.0064 −0.0189 0.0000 | 4.19 | 20.416 | 14 |
| 9 | O 5 | −0.0200 −0.0000 0.0000 | 4.37 | 21.496 | 14 |
| 10 | O 7 | 0.0060 −0.0084 −0.0171 | 2.03 | 11.259 | 15 |
| 11 | O 7 | 0.0064 −0.0189 0.0000 | 1.42 | 7.194 | 15 |
| 12 | O 7 | −0.0200 −0.0000 0.0000 | 1.75 | 10.060 | 11 |
| 13 | O 9 | 0.0060 −0.0084 −0.0171 | 1.36 | 6.685 | 16 |
| 14 | O 9 | 0.0064 −0.0189 0.0000 | 2.11 | 11.565 | 15 |
| 15 | O 9 | −0.0200 −0.0000 0.0000 | 1.80 | 9.914 | 15 |
| 16 | O 11 | 0.0060 −0.0084 −0.0171 | 1.49 | 6.842 | 15 |
| 17 | O 11 | 0.0064 −0.0189 0.0000 | 1.45 | 8.016 | 15 |
| 18 | O 11 | −0.0200 −0.0000 0.0000 | 2.67 | 13.470 | 15 |
| 19 | O 13 | 0.0060 −0.0084 −0.0171 | 0.90 | 5.573 | 15 |
| 20 | O 13 | 0.0064 −0.0189 0.0000 | 5.10 | 25.170 | 15 |
| 21 | O 13 | −0.0200 −0.0000 0.0000 | 1.25 | 4.976 | 15 |
| 22 | O 15 | 0.0060 −0.0084 −0.0171 | 0.82 | 4.911 | 15 |
| 23 | O 15 | 0.0064 −0.0189 0.0000 | 0.99 | 5.819 | 15 |
| 24 | O 15 | −0.0200 −0.0000 0.0000 | 4.40 | 21.982 | 15 |
| 25 | O 17 | 0.0060 −0.0084 −0.0171 | 4.57 | 22.588 | 15 |
| 26 | O 17 | 0.0064 −0.0189 0.0000 | 1.38 | 6.922 | 15 |
| 27 | O 17 | −0.0200 −0.0000 0.0000 | 1.43 | 7.142 | 15 |
| 28 | O 19 | 0.0060 −0.0084 −0.0171 | 1.52 | 8.002 | 15 |
| 29 | O 19 | 0.0064 −0.0189 0.0000 | 2.28 | 10.734 | 15 |
| 30 | O 19 | −0.0200 −0.0000 0.0000 | 2.07 | 9.618 | 15 |
| 31 | O 21 | 0.0060 −0.0084 −0.0171 | 2.42 | 10.829 | 15 |
| 32 | O 21 | 0.0064 −0.0189 0.0000 | 1.55 | 7.984 | 14 |
| 33 | O 21 | −0.0200 −0.0000 0.0000 | 1.97 | 8.963 | 15 |
| 34 | O 23 | 0.0060 −0.0084 −0.0171 | 2.28 | 12.563 | 15 |
| 35 | O 23 | 0.0064 −0.0189 0.0000 | 2.38 | 13.064 | 15 |
| 36 | O 23 | −0.0200 −0.0000 0.0000 | 3.07 | 14.896 | 14 |
| 37 | O 25 | 0.0060 −0.0084 −0.0171 | 2.95 | 13.562 | 14 |
| 38 | O 25 | 0.0064 −0.0189 0.0000 | 2.98 | 13.681 | 15 |
| 39 | O 25 | −0.0200 −0.0000 0.0000 | 2.81 | 14.303 | 15 |
| 40 | O 27 | 0.0060 −0.0084 −0.0171 | 4.29 | 21.898 | 15 |
| 41 | O 27 | 0.0064 −0.0189 0.0000 | 3.45 | 17.593 | 15 |
| 42 | O 27 | −0.0200 −0.0000 0.0000 | 4.06 | 19.687 | 15 |
| 43 | O 29 | 0.0060 −0.0084 −0.0171 | 1.48 | 7.598 | 15 |
| 44 | O 29 | 0.0064 −0.0189 0.0000 | 1.77 | 8.778 | 15 |
| 45 | O 29 | −0.0200 −0.0000 0.0000 | 2.47 | 11.994 | 15 |
| 46 | Na 31 | 0.0060 −0.0084 −0.0171 | 1.04 | 6.215 | 15 |
| 47 | Na 31 | 0.0064 −0.0189 0.0000 | 0.86 | 4.703 | 15 |
| 48 | Na 31 | −0.0200 −0.0000 0.0000 | 0.98 | 5.801 | 15 |
| 49 | Na 33 | 0.0060 −0.0084 −0.0171 | 0.69 | 4.498 | 15 |
| 50 | Na 33 | 0.0064 −0.0189 0.0000 | 0.96 | 5.345 | 15 |
| 51 | Na 33 | −0.0200 −0.0000 0.0000 | 1.00 | 5.055 | 15 |
| 52 | Na 35 | 0.0060 −0.0084 −0.0171 | 0.90 | 4.315 | 15 |
| 53 | Na 35 | 0.0064 −0.0189 0.0000 | 0.92 | 5.889 | 14 |
| 54 | Na 35 | −0.0200 −0.0000 0.0000 | 1.27 | 6.124 | 15 |
| 55 | Na 37 | 0.0060 −0.0084 −0.0171 | 1.03 | 5.474 | 15 |
| 56 | Na 37 | 0.0064 −0.0189 0.0000 | 1.00 | 5.219 | 15 |
| 57 | Na 37 | −0.0200 −0.0000 0.0000 | 1.05 | 5.532 | 15 |
| 58 | Na 39 | 0.0060 −0.0084 −0.0171 | 1.42 | 5.832 | 14 |
| 59 | Na 39 | 0.0064 −0.0189 0.0000 | 0.93 | 4.654 | 15 |
| 60 | Na 39 | −0.0200 −0.0000 0.0000 | 0.87 | 4.225 | 15 |
| 61 | Na 41 | 0.0060 −0.0084 −0.0171 | 1.06 | 3.716 | 15 |
| 62 | Na 41 | 0.0064 −0.0189 0.0000 | 1.21 | 5.968 | 16 |
| 63 | Na 41 | −0.0200 −0.0000 0.0000 | 0.72 | 2.780 | 16 |
| 64 | Na 43 | 0.0060 −0.0084 −0.0171 | 0.57 | 4.038 | 15 |
| 65 | Na 43 | 0.0064 −0.0189 0.0000 | 0.96 | 4.086 | 15 |
| 66 | Na 43 | −0.0200 −0.0000 0.0000 | 1.25 | 5.111 | 15 |
| 67 | Na 45 | 0.0060 −0.0084 −0.0171 | 0.70 | 3.746 | 15 |
| 68 | Na 45 | 0.0064 −0.0189 0.0000 | 0.56 | 3.046 | 15 |
| 69 | Na 45 | −0.0200 −0.0000 0.0000 | 0.84 | 3.565 | 15 |
| 70 | Na 47 | 0.0060 −0.0084 −0.0171 | 0.71 | 4.243 | 16 |
| 71 | Na 47 | 0.0064 −0.0189 0.0000 | 1.45 | 7.144 | 15 |
| 72 | Na 47 | −0.0200 −0.0000 0.0000 | 0.75 | 3.658 | 11 |
| 73 | Na 49 | 0.0060 −0.0084 −0.0171 | 1.24 | 5.344 | 15 |
| 74 | Na 49 | 0.0064 −0.0189 0.0000 | 0.65 | 4.095 | 16 |
| 75 | Na 49 | −0.0200 −0.0000 0.0000 | 0.58 | 1.940 | 16 |
| 77 | Na 51 | 0.0064 −0.0189 0.0000 | 0.93 | 3.576 | 15 |
| 78 | Na 51 | −0.0200 −0.0000 0.0000 | 1.48 | 6.483 | 15 |
| 79 | Na 53 | 0.0060 −0.0084 −0.0171 | 0.62 | 4.310 | 15 |
| 80 | Na 53 | 0.0064 −0.0189 0.0000 | 1.09 | 5.388 | 15 |
| 81 | Na 53 | −0.0200 −0.0000 0.0000 | 1.00 | 4.130 | 16 |
| 82 | Na 55 | 0.0060 −0.0084 −0.0171 | 0.77 | 3.157 | 15 |
| 83 | Na 55 | 0.0064 −0.0189 0.0000 | 0.61 | 2.622 | 11 |
| 84 | Na 55 | −0.0200 −0.0000 0.0000 | 0.61 | 3.640 | 15 |
| 85 | Na 57 | 0.0060 −0.0084 −0.0171 | 0.69 | 3.067 | 15 |
| 86 | Na 57 | 0.0064 −0.0189 0.0000 | 0.81 | 4.386 | 14 |
| 87 | Na 57 | −0.0200 −0.0000 0.0000 | 0.99 | 4.652 | 15 |
| 88 | Na 59 | 0.0060 −0.0084 −0.0171 | 1.19 | 6.279 | 15 |
| 89 | Na 59 | 0.0064 −0.0189 0.0000 | 0.80 | 3.602 | 15 |
| 90 | Na 59 | −0.0200 −0.0000 0.0000 | 0.54 | 3.862 | 15 |
| 91 | V 61 | 0.0060 −0.0084 −0.0171 | 10.08 | 49.762 | 16 |
| 92 | V 61 | 0.0064 −0.0189 0.0000 | 10.05 | 49.710 | 15 |
| 93 | V 61 | −0.0200 −0.0000 0.0000 | 10.14 | 50.799 | 15 |
| 94 | Sb 63 | 0.0060 −0.0084 −0.0171 | 6.61 | 33.224 | 15 |
| 96 | Sb 63 | −0.0200 −0.0000 0.0000 | 6.88 | 34.558 | 15 |
| 97 | Ta 65 | 0.0060 −0.0084 −0.0171 | 8.53 | 42.420 | 16 |
| 98 | Ta 65 | 0.0064 −0.0189 0.0000 | 8.15 | 40.123 | 15 |
| 99 | Ta 65 | −0.0200 −0.0000 0.0000 | 8.44 | 43.532 | 15 |
| 100 | O 1 | −0.0060 0.0084 0.0171 | 3.40 | 16.845 | 15 |
| 101 | O 1 | −0.0064 0.0189 −0.0000 | 1.40 | 7.425 | 14 |
| 102 | O 1 | 0.0200 0.0000 −0.0000 | 1.06 | 5.390 | 15 |
| 103 | O 3 | −0.0060 0.0084 0.0171 | 1.30 | 7.460 | 14 |
| 104 | O 3 | −0.0064 0.0189 −0.0000 | 2.86 | 13.458 | 15 |
| 105 | O 3 | 0.0200 0.0000 −0.0000 | 1.70 | 6.301 | 16 |
| 106 | O 5 | −0.0060 0.0084 0.0171 | 3.74 | 19.072 | 16 |
| 107 | O 5 | −0.0064 0.0189 −0.0000 | 3.79 | 19.519 | 15 |
| 108 | O 5 | 0.0200 0.0000 −0.0000 | 4.46 | 22.657 | 15 |
| 109 | O 7 | −0.0060 0.0084 0.0171 | 2.53 | 11.558 | 15 |
| 110 | O 7 | −0.0064 0.0189 −0.0000 | 1.46 | 7.216 | 16 |
| 111 | O 7 | 0.0200 0.0000 −0.0000 | 2.24 | 10.018 | 14 |
| 112 | O 9 | −0.0060 0.0084 0.0171 | 1.34 | 6.659 | 16 |
| 113 | O 9 | −0.0064 0.0189 −0.0000 | 2.58 | 11.835 | 15 |
| 114 | O 9 | 0.0200 0.0000 −0.0000 | 2.15 | 9.880 | 15 |
| 115 | O 11 | −0.0060 0.0084 0.0171 | 1.28 | 6.921 | 14 |
| 116 | O 11 | −0.0064 0.0189 −0.0000 | 1.75 | 7.971 | 16 |
| 117 | O 11 | 0.0200 0.0000 −0.0000 | 2.69 | 13.364 | 15 |
| 118 | O 13 | −0.0060 0.0084 0.0171 | 1.33 | 5.586 | 15 |
| 119 | O 13 | −0.0064 0.0189 −0.0000 | 4.64 | 23.522 | 15 |
| 120 | O 13 | 0.0200 0.0000 −0.0000 | 0.73 | 4.923 | 15 |
| 121 | O 15 | −0.0060 0.0084 0.0171 | 1.15 | 4.946 | 15 |
| 122 | O 15 | −0.0064 0.0189 −0.0000 | 1.31 | 5.662 | 16 |
| 123 | O 15 | 0.0200 0.0000 −0.0000 | 4.61 | 23.056 | 15 |
| 124 | O 17 | −0.0060 0.0084 0.0171 | 4.26 | 21.487 | 15 |
| 125 | O 17 | −0.0064 0.0189 −0.0000 | 1.37 | 7.001 | 11 |
| 126 | O 17 | 0.0200 0.0000 −0.0000 | 1.46 | 7.340 | 15 |
| 127 | O 19 | −0.0060 0.0084 0.0171 | 1.68 | 7.919 | 15 |
| 128 | O 19 | −0.0064 0.0189 −0.0000 | 1.97 | 10.488 | 15 |
| 129 | O 19 | 0.0200 0.0000 −0.0000 | 1.78 | 9.609 | 15 |
| 130 | O 21 | −0.0060 0.0084 0.0171 | 1.87 | 10.640 | 16 |
| 131 | O 21 | −0.0064 0.0189 −0.0000 | 1.61 | 7.869 | 15 |
| 132 | O 21 | 0.0200 0.0000 −0.0000 | 1.61 | 8.907 | 16 |
| 133 | O 23 | −0.0060 0.0084 0.0171 | 2.83 | 12.971 | 15 |
| 134 | O 23 | −0.0064 0.0189 −0.0000 | 2.89 | 13.484 | 11 |
| 135 | O 23 | 0.0200 0.0000 −0.0000 | 2.78 | 14.393 | 15 |
| 136 | O 25 | −0.0060 0.0084 0.0171 | 2.38 | 13.130 | 15 |
| 137 | O 25 | −0.0064 0.0189 −0.0000 | 2.41 | 13.230 | 15 |
| 138 | O 25 | 0.0200 0.0000 −0.0000 | 3.05 | 14.933 | 16 |
| 139 | O 27 | −0.0060 0.0084 0.0171 | 4.74 | 23.216 | 16 |
| 140 | O 27 | −0.0064 0.0189 −0.0000 | 3.70 | 18.170 | 16 |
| 141 | O 27 | 0.0200 0.0000 −0.0000 | 3.65 | 18.828 | 15 |
| 142 | O 29 | −0.0060 0.0084 0.0171 | 1.53 | 7.532 | 15 |
| 143 | O 29 | −0.0064 0.0189 −0.0000 | 1.73 | 8.797 | 15 |
| 144 | O 29 | 0.0200 0.0000 −0.0000 | 2.31 | 11.916 | 15 |
| 145 | Na 31 | −0.0060 0.0084 0.0171 | 0.97 | 4.524 | 15 |
| 146 | Na 31 | −0.0064 0.0189 −0.0000 | 0.73 | 3.825 | 15 |
| 147 | Na 31 | 0.0200 0.0000 −0.0000 | 1.28 | 6.082 | 15 |
| 148 | Na 33 | −0.0060 0.0084 0.0171 | 0.92 | 4.488 | 15 |
| 149 | Na 33 | −0.0064 0.0189 −0.0000 | 1.19 | 6.177 | 15 |
| 150 | Na 33 | 0.0200 0.0000 −0.0000 | 0.93 | 4.652 | 14 |
| 151 | Na 35 | −0.0060 0.0084 0.0171 | 0.92 | 4.927 | 15 |
| 152 | Na 35 | −0.0064 0.0189 −0.0000 | 1.26 | 5.307 | 15 |
| 153 | Na 35 | 0.0200 0.0000 −0.0000 | 1.19 | 6.197 | 15 |
| 154 | Na 37 | −0.0060 0.0084 0.0171 | 1.24 | 5.572 | 15 |
| 155 | Na 37 | −0.0064 0.0189 −0.0000 | 1.09 | 5.387 | 16 |
| 156 | Na 37 | 0.0200 0.0000 −0.0000 | 1.02 | 5.201 | 15 |
| 157 | Na 39 | −0.0060 0.0084 0.0171 | 0.92 | 5.557 | 15 |
| 158 | Na 39 | −0.0064 0.0189 −0.0000 | 0.72 | 4.163 | 15 |
| 159 | Na 39 | 0.0200 0.0000 −0.0000 | 0.92 | 4.639 | 15 |
| 160 | Na 41 | −0.0060 0.0084 0.0171 | 0.59 | 3.613 | 15 |
| 161 | Na 41 | −0.0064 0.0189 −0.0000 | 1.03 | 5.119 | 15 |
| 162 | Na 41 | 0.0200 0.0000 −0.0000 | 0.66 | 4.177 | 15 |
| 163 | Na 43 | −0.0060 0.0084 0.0171 | 0.81 | 3.441 | 14 |
| 164 | Na 43 | −0.0064 0.0189 −0.0000 | 0.65 | 3.927 | 15 |
| 165 | Na 43 | 0.0200 0.0000 −0.0000 | 0.78 | 4.668 | 16 |
| 166 | Na 45 | −0.0060 0.0084 0.0171 | 0.64 | 3.355 | 11 |
| 167 | Na 45 | −0.0064 0.0189 −0.0000 | 0.74 | 3.757 | 15 |
| 168 | Na 45 | 0.0200 0.0000 −0.0000 | 0.59 | 4.018 | 16 |
| 169 | Na 47 | −0.0060 0.0084 0.0171 | 0.93 | 3.656 | 15 |
| 170 | Na 47 | −0.0064 0.0189 −0.0000 | 1.22 | 6.166 | 15 |
| 171 | Na 47 | 0.0200 0.0000 −0.0000 | 0.79 | 3.559 | 11 |
| 172 | Na 49 | −0.0060 0.0084 0.0171 | 1.01 | 6.021 | 14 |
| 173 | Na 49 | −0.0064 0.0189 −0.0000 | 0.72 | 3.272 | 15 |
| 174 | Na 49 | 0.0200 0.0000 −0.0000 | 0.49 | 3.904 | 15 |
| 175 | Na 51 | −0.0060 0.0084 0.0171 | 0.94 | 4.460 | 15 |
| 176 | Na 51 | −0.0064 0.0189 −0.0000 | 0.82 | 4.687 | 15 |
| 177 | Na 51 | 0.0200 0.0000 −0.0000 | 1.01 | 5.849 | 15 |
| 178 | Na 53 | −0.0060 0.0084 0.0171 | 1.04 | 3.876 | 15 |
| 179 | Na 53 | −0.0064 0.0189 −0.0000 | 1.28 | 6.189 | 16 |
| 180 | Na 53 | 0.0200 0.0000 −0.0000 | 0.78 | 5.173 | 15 |
| 181 | Na 55 | −0.0060 0.0084 0.0171 | 0.86 | 4.760 | 15 |
| 182 | Na 55 | −0.0064 0.0189 −0.0000 | 0.53 | 3.188 | 15 |
| 183 | Na 55 | 0.0200 0.0000 −0.0000 | 0.90 | 3.078 | 15 |
| 184 | Na 57 | −0.0060 0.0084 0.0171 | 0.65 | 3.695 | 15 |
| 185 | Na 57 | −0.0064 0.0189 −0.0000 | 0.66 | 3.631 | 15 |
| 186 | Na 57 | 0.0200 0.0000 −0.0000 | 1.02 | 5.181 | 15 |
| 187 | Na 59 | −0.0060 0.0084 0.0171 | 1.13 | 4.658 | 15 |
| 188 | Na 59 | −0.0064 0.0189 −0.0000 | 0.75 | 3.536 | 14 |
| 189 | Na 59 | 0.0200 0.0000 −0.0000 | 1.06 | 4.633 | 15 |
| 190 | V 61 | −0.0060 0.0084 0.0171 | 9.77 | 49.537 | 15 |
| 191 | V 61 | −0.0064 0.0189 −0.0000 | 10.06 | 50.845 | 15 |
| 192 | V 61 | 0.0200 0.0000 −0.0000 | 10.13 | 50.554 | 15 |
| 193 | Sb 63 | −0.0060 0.0084 0.0171 | 6.65 | 33.129 | 15 |
| 194 | Sb 63 | −0.0064 0.0189 −0.0000 | 6.80 | 34.083 | 15 |
| 195 | Sb 63 | 0.0200 0.0000 −0.0000 | 6.94 | 34.556 | 14 |
| 196 | Ta 65 | −0.0060 0.0084 0.0171 | 8.55 | 43.028 | 15 |
| 197 | Ta 65 | −0.0064 0.0189 −0.0000 | 8.10 | 41.199 | 15 |
| 198 | Ta 65 | 0.0200 0.0000 −0.0000 | 8.72 | 42.280 | 15 |

## The run that the report quotes

```
DAV:   9    -0.589768323845E+03   -0.26172E-04   -0.15809E-03  7995   0.149E-01    0.102E-01
DAV:  10    -0.589768301457E+03    0.22388E-04   -0.11179E-04  8760   0.529E-02    0.473E-02
DAV:  11    -0.589768292739E+03    0.87181E-05   -0.12756E-05  5970   0.215E-02    0.286E-02
DAV:  12    -0.589768277903E+03    0.14836E-04   -0.62205E-06  5670   0.153E-02    0.837E-03
DAV:  13    -0.589768275142E+03    0.27609E-05   -0.99955E-07  3840   0.889E-03    0.510E-03
DAV:  14    -0.589768272443E+03    0.26994E-05   -0.57903E-07  3390   0.960E-03    0.174E-03
DAV:  15    -0.589768272807E+03   -0.36468E-06   -0.63108E-07  3210   0.741E-03
   1 F= -.58976827E+03 E0= -.58976827E+03  d E =-.209903E-13
```

```
  FREE ENERGIE OF THE ION-ELECTRON SYSTEM (eV)
  ---------------------------------------------------
  free  energy   TOTEN  =      -589.76827281 eV

  energy  without entropy=     -589.76827281  energy(sigma->0) =     -589.76827281
 POSITION                                       TOTAL-FORCE (eV/Angst)
 -----------------------------------------------------------------------------------
      2.23107     -9.88952     -1.99328         0.003926      0.007596      0.007482
     -3.47908     -9.89878     -1.99266        -0.003093      0.003232     -0.010712
      1.89226     -6.12512     -7.93961        -0.019191     -0.006876      0.009596
     -3.81790     -6.13439     -7.93899        -0.022439     -0.015848      0.010566
     -1.57145    -12.61242     -7.83555        -0.005683      0.007588      0.003382
      4.13871    -12.60316     -7.83617         0.005907      0.005612      0.000162
      0.92313     -4.99416     -4.78975        -0.007211     -0.002555     -0.009648
     -4.78703     -5.00343     -4.78912        -0.011424     -0.003422     -0.012583
      0.97498     -6.50032     -2.29521        -0.003584     -0.005854      0.004041
     -4.73517     -6.50959     -2.29459        -0.007720     -0.011001      0.001441
     -2.05201     -4.32986     -6.89387        -0.009201     -0.013678      0.003962
     -7.76217     -4.33913     -6.89325        -0.001012     -0.003263      0.013450
     -1.33771     -7.79346     -6.28214        -0.098837      0.053576     -0.037846
     -7.04786     -7.80273     -6.28152         0.015780      0.004996     -0.008046
     -2.52591    -10.35019     -5.45508        -0.394385     -0.234711      0.003857
      3.18425    -10.34093     -5.45570         0.022734      0.000035     -0.004351
     -0.67692     -9.02860     -3.87864        -0.143029     -0.026895     -0.120007
     -6.38707     -9.03786     -3.87802         0.000219     -0.001295     -0.001919
     -8.75565     -3.02518     -3.56925         0.009450      0.009712     -0.006894
     -3.04549     -3.01591     -3.56987        -0.003686     -0.005134     -0.000419
     -8.75326     -4.51445     -1.09968         0.008277      0.001797      0.012065
     -3.04310     -4.50518     -1.10030         0.000063      0.002577      0.003181
     -8.02753     -5.82993     -3.60951         0.002471     -0.005024     -0.005024
     -2.31738     -5.82066     -3.61013        -0.001958     -0.010958     -0.008682
      0.18226     -3.76173     -2.33035         0.000067      0.008940      0.004690
     -5.52789     -3.77100     -2.32972        -0.007086      0.010996      0.003274
      0.13767    -10.12826     -6.29370        -0.334401      0.143567      0.140471
     -5.57249    -10.13753     -6.29307         0.021522     -0.003663     -0.004183
     -1.91486     -8.00175     -0.77961        -0.005593     -0.008427     -0.001889
     -7.62501     -8.01102     -0.77899         0.003677      0.005016      0.001416
     -1.09037     -5.66025     -1.72246        -0.006829     -0.006303      0.000523
     -6.80053     -5.66952     -1.72184        -0.006779     -0.005614     -0.003779
     -0.32045     -6.76067     -4.16445         0.005324     -0.016162     -0.011340
     -6.03060     -6.76993     -4.16383        -0.000875     -0.002050     -0.007700
     -1.10755     -4.04033     -4.28930         0.002250     -0.004560      0.003490
     -6.81770     -4.04959     -4.28868         0.000500     -0.013867      0.006865
     -7.44894     -2.74130     -1.70669        -0.004150     -0.002123     -0.002172
     -1.73879     -2.73204     -1.70731        -0.004292     -0.001220     -0.004107
      2.75715     -6.05327     -5.76861        -0.001688     -0.004257      0.012584
     -2.95300     -6.06254     -5.76798         0.000065      0.004970      0.011061
      2.84956     -7.84587     -2.84465         0.004575     -0.000128      0.007550
     -2.86059     -7.85514     -2.84403         0.011337      0.005661      0.019857
      0.13051     -8.49822     -1.68187         0.007099      0.003833     -0.017118
     -5.57964     -8.50749     -1.68125         0.009196      0.004981     -0.011778
     -3.60696    -11.60443     -7.13883         0.000370     -0.006515     -0.007997
      2.10319    -11.59517     -7.13945        -0.001933      0.011946      0.007805
      2.07497     -6.49011     -0.26575        -0.006274      0.001201     -0.007136
     -3.63518     -6.49938     -0.26513         0.007533      0.003942      0.002648
      1.87312     -3.08702     -5.67431         0.007673      0.000039      0.012661
     -3.83703     -3.09629     -5.67369         0.029468      0.008814      0.009507
      0.00386     -5.20103     -6.83149         0.008728      0.007628     -0.005336
     -5.70629     -5.21029     -6.83087         0.008348      0.005163     -0.006082
      0.83978     -1.71385     -3.04526         0.007742      0.005806     -0.013144
     -4.87037     -1.72312     -3.04464         0.022843      0.004105      0.001494
      0.78831     -8.11202     -7.43685        -0.017276     -0.019292      0.028102
     -4.92184     -8.12129     -7.43623        -0.011815      0.005377      0.001993
      1.24765    -10.36665     -4.09019        -0.024753      0.016575     -0.020823
     -4.46250    -10.37591     -4.08957        -0.013640     -0.001355      0.014773
      0.83649     -3.37622     -0.21513        -0.010887     -0.001687     -0.005222
     -4.87367     -3.38549     -0.21451        -0.006744      0.001545     -0.008779
     -1.17154     -9.32258     -5.50094         1.013697      0.077364     -0.004584
     -6.86169     -9.33182     -5.50032        -0.024190      0.002935      0.010159
      1.80035     -4.76809     -2.95540        -0.008807     -0.005987     -0.001871
     -3.90980     -4.77736     -2.95478         0.008769      0.008772      0.004661
     -6.18029     -0.20116     -0.12620         0.002014      0.011513      0.002659
     -0.47014     -0.19189     -0.12682        -0.021159     -0.007684     -0.010254
 -----------------------------------------------------------------------------------
    total drift:                                0.053350     -0.006323     -0.004885
```

## Frequencies at the wave vectors that the supercell holds, in THz

(0.500, 0.500, 0.500): 1.74 2.14 2.25 2.60 3.09 3.39 3.47 3.57 3.67 3.76 3.86 4.00 4.10 4.25 4.45 4.53 4.59 4.65 4.84 4.89 4.91 4.99 5.18 5.23 5.48 5.50 5.67 5.81 5.94 6.06 6.10 6.13 6.22 6.36 6.47 6.49 6.62 6.64 6.78 6.88 6.97 7.25 7.31 7.46 7.52 7.66 7.76 7.84 7.91 8.04 8.24 8.32 8.39 8.48 8.56 8.83 8.91 9.02 9.05 9.23 9.43 9.57 9.82 9.96 10.19 10.61 10.87 10.94 11.13 11.38 11.48 11.57 11.67 11.76 12.10 12.20 12.39 12.96 13.09 13.33 13.73 13.87 13.98 14.25 14.68 15.24 15.41 15.83 16.33 16.87 17.08 17.76 18.68 20.67 23.45 24.43 24.71 25.18 25.82

Further known sources of error: the phonons' missing dipole–dipole term.
